# The study of a defect in HSE06 for S32: TlAgAs3AuO9

Its self-consistent runs, the preliminary ones and those for corrections included. Energies and band edges depend on the cutoff and k-points, and different programs and functionals share no zero. A gap that is reported also takes in k-points off these meshes
| Program | Functional | Cutoff (eV) | Cell | Å³/atom | k-points | Energy (eV) | Band edges on its mesh (eV) | Pressure (GPa) | Largest force (eV/Å) |
| --- | --- | --- | --- | --- | --- | --- | --- | --- | --- |
| Our DFT code | r2scan+rvv10 | 500 | Tl2Ag2Au2As6O18 | 12.942 | 12 | −103830.01253 | 9.4869 11.1349 | −0.628 | 0.0905 |
| Our DFT code | r2scan+rvv10 | 500 | Tl2Ag2Au2As6O18 | 12.899 | 12 | −103830.01640 | 9.5404 11.2001 | 0.000 | 0.0096 |
| Our DFT code | r2scan+rvv10 | 500 | Tl2Ag2Au2As6O18 | 12.899 | 37 | −103830.01717 | 9.5340 11.2001 | 0.000 | 0.0090 |
| Our DFT code | r2scan (the frozen core as stored) | 500 | Tl2Ag2Au2As6O18 | 12.899 | 12 | −103858.37134 | 9.5533 11.2408 | 1.384 | 0.0498 |
| Our DFT code | r2scan (the frozen core as stored) | 500 | Tl2Ag2Au2As6O18 | 12.899 | 37 | −103858.37209 | 9.5462 11.2409 | 1.384 | 0.0494 |
| Our DFT code | r2scan (the frozen core as stored) | 500 | Tl2Ag2Au2As6O18 | 12.899 | 37 | −103858.37209 | 9.5462 11.2409 |  |  |
| Our DFT code | hse06 (the frozen core as stored) | 500 | Tl2Ag2Au2As6O18 | 12.899 | 8 | −103723.19407 | 9.1512 11.5368 |  |  |
| Our DFT code | r2scan (the frozen core as stored) | 500 | Tl2Ag2Au2As6O18 | 12.899 | 18 | −103858.37217 | 9.5662 11.2409 | 1.384 | 0.0494 |
| VASP | r2scan | 420 | Tl2Ag2Au2As6O18 | 12.899 | 18 | −477.89938 |  | −0.478 | 0.0587 |
| VASP | r2scan+rvv10 | 420 | Tl2Ag2Au2As6O18 | 12.899 | 18 | −472.22133 |  | −1.683 | 0.1048 |
| Our DFT code | r2scan | 500 | Tl2Ag2Au2As6O18 | 12.899 | 12 | −103858.34882 | 9.5550 11.2429 | 1.440 | 0.0413 |
| Our DFT code | r2scan | 500 | Tl2Ag2Au2As6O18 | 12.899 | 37 | −103858.34957 | 9.5479 11.2430 | 1.441 | 0.0410 |
| Our DFT code | r2scan | 500 | Tl2Ag2Au2As6O18 | 12.899 | 12 | −103858.34882 | 9.5550 11.2429 |  |  |
| Our DFT code | r2scan | 500 | Tl2Ag2Au2As6O18 | 12.899 | 17 | −103858.34962 | 9.4923 11.2430 |  |  |

Its other runs
| Program | Run | Functional | Cutoff or basis | Atoms | k-mesh | Charge | Energy (eV) | Levels round the gap (eV) |
| --- | --- | --- | --- | --- | --- | --- | --- | --- |
| VASP | supercell | pbesol | 300 eV | 90 | one point |  | −518.83918 | 4.163 4.398 5.974 6.606 |
| VASP | supercell | pbesol | 300 eV | 91 | one point | +1 | −526.60136 | 4.365 4.564 6.088 6.638 |
| VASP | supercell | pbesol | 300 eV | 91 | one point | +1 | −524.90804 | 4.383 4.638 6.089 6.716 |
| VASP | supercell | pbesol | 300 eV | 91 | one point | +3 | −535.64326 | 4.052 4.285 4.482 6.074 |
| VASP | supercell | pbesol | 300 eV | 91 | one point | +3 | −533.87703 | 4.340 4.433 4.611 6.048 |
| VASP | supercell | pbesol | 300 eV | 91 | one point | +3 | −533.76868 | 4.337 4.576 6.032 6.677; 4.133 4.371 4.436 4.654 |
| VASP | supercell | pbesol | 300 eV | 91 | one point | -1 | −514.45088 | 4.574 6.062 6.630 6.752 |
| VASP | supercell | pbesol | 300 eV | 91 | one point | -1 | −513.66357 | 4.732 6.150 6.658 6.754 |
| VASP | supercell | pbesol | 300 eV | 91 | one point |  | −520.52838 | 4.561 6.058 6.624 6.748; 4.387 4.575 6.093 6.650 |
| VASP | supercell | pbesol | 300 eV | 91 | one point | +2 | −531.15298 | 4.311 4.495 6.076 6.617; 4.119 4.337 4.541 6.090 |
| VASP | supercell | pbesol | 300 eV | 91 | one point | +2 | −529.27499 | 4.364 4.612 6.046 6.691; 4.394 4.538 4.689 6.058 |
| VASP | supercell | r2scan+rvv10 | 420 eV | 90 | one point |  | −1416.72783 | 4.018 4.233 6.212 6.881 |
| VASP | supercell | r2scan+rvv10 | 420 eV | 91 | one point | +1 | −1442.39466 | 4.220 4.397 6.314 6.872 |
| VASP | supercell | r2scan+rvv10 | 420 eV | 91 | one point | +3 | −1449.20098 | 4.188 4.272 4.462 6.295 |
| VASP | supercell | r2scan+rvv10 | 420 eV | 91 | one point | +2 | −1444.78611 | 4.217 4.444 6.291 7.002; 4.246 4.399 4.564 6.306 |
| VASP | supercell distorted for a carrier | pbesol | 300 eV | 91 | one point | +1 | −526.43452 | 4.363 4.563 6.013 6.552 |
| VASP | supercell distorted for a carrier | pbesol | 300 eV | 91 | one point | +1 | −525.93332 | 4.378 4.580 5.745 6.280 |
| VASP | supercell distorted for a carrier | pbesol | 300 eV | 91 | one point | +1 | −525.79718 | 4.375 4.579 5.654 6.250 |
| VASP | supercell distorted for a carrier | pbesol | 300 eV | 91 | one point | +1 | −526.47844 | 4.363 4.556 5.995 6.598 |
| VASP | supercell distorted for a carrier | r2scan+rvv10 | 420 eV | 91 | one point | +1 | −1441.66238 | 4.236 4.415 6.008 6.560 |
| VASP | supercell distorted for a carrier | r2scan+rvv10 | 420 eV | 91 | one point | +1 | −1441.51628 | 4.233 4.415 5.907 6.511 |
| VASP | supercell | pbesol | 300 eV | 91 | one point | +1 | −526.60078 | 4.366 4.564 6.089 6.641 |
| VASP | supercell | pbesol | 300 eV | 91 | one point | +1 | −526.60198 | 4.365 4.562 6.089 6.641 |
| VASP | supercell | hse06 | 420 eV | 91 | one point | +1 | −626.60816 | 3.807 3.919 6.661 7.193 |
| VASP | supercell | hse06 | 420 eV | 90 | one point |  | −619.54734 | 3.599 3.748 6.591 7.319 |
| VASP | supercell | hse06 | 420 eV | 91 | one point |  | −620.02545 | 3.905 6.373 7.130 7.319; 3.837 3.938 6.682 7.234 |
